# Searches of neighbouring compositions: PtPb3Cl10

DFT here is VASP in r²SCAN+rVV10. “The potential” is a learned interatomic potential.

PtPb4Cl12, as DFT relaxed it:
R-3; a 7.132, b 7.132, c 30.648, α 90.0, β 90.0, γ 120.0
Pt 3a 0.000 0.000 0.000
Pb 6c 0.667 0.333 0.194
Pb 6c 0.000 0.000 0.271
Cl 18f 0.696 0.935 0.208
Cl 18f 0.966 0.410 0.290
Pt has 6 Cl at 2.33 Å; Pb has 6 Cl at 2.76–3.11 Å.

The relaxation of PtPb4Cl12 on the coarser k-mesh, printed by the script:
step   energy/eV  volume/Å³  force/(eV/Å)  pressure/GPa  cycles
   1  -362.72828    445.564        0.3419         1.239       8
   2  -362.73213    454.527        0.3439         0.854      19
   3  -362.77056    450.974        0.0132         0.103      13
   4  -362.77107    450.076        0.0031         0.086      11

VASP's OSZICAR for PtPb4Cl12, on the final 4×4×3 k-mesh:
       N       E                     dE             d eps       ncg     rms          rms(c)
DAV:   1    -0.362767395217E+03   -0.36277E+03   -0.30602E+00  5188   0.122E+01    0.517E+00
DAV:   2    -0.362765572296E+03    0.18229E-02   -0.26430E-01  7532   0.345E+00    0.169E+00
DAV:   3    -0.362769724127E+03   -0.41518E-02   -0.31230E-02  6900   0.982E-01    0.110E+00
DAV:   4    -0.362770835789E+03   -0.11117E-02   -0.50119E-03  6412   0.436E-01    0.374E-01
DAV:   5    -0.362770949904E+03   -0.11412E-03   -0.10166E-03  6852   0.197E-01    0.234E-01
DAV:   6    -0.362770924260E+03    0.25644E-04   -0.26665E-04  6244   0.105E-01    0.132E-01
DAV:   7    -0.362770931740E+03   -0.74799E-05   -0.44760E-05  5364   0.246E-02    0.108E-01
DAV:   8    -0.362770934943E+03   -0.32031E-05   -0.55211E-06  2972   0.169E-02
   1 F= -.36277093E+03 E0= -.36277093E+03  d E =-.177744E-18

PtPb6Cl16, as DFT relaxed it:
P-1; a 6.747, b 7.182, c 13.487, α 105.4, β 103.2, γ 91.0
Pt 1e 0.500 0.500 0.000
Pb 2i 0.073 0.483 0.209
Pb 2i 0.279 0.977 0.783
Pb 2i 0.264 0.233 0.492
Cl 2i 0.868 0.386 0.355
Cl 2i 0.471 0.984 0.616
Cl 2i 0.803 0.690 0.029
Cl 2i 0.990 0.869 0.356
Cl 2i 0.628 0.477 0.612
Cl 2i 0.689 0.241 0.026
Cl 2i 0.116 0.098 0.177
Cl 2i 0.509 0.601 0.179
Pt has 6 Cl at 2.32–2.33 Å; Pb has 6 to 8 Cl at 2.71–3.31 Å.

The relaxation of PtPb6Cl16 on the coarser k-mesh, printed by the script:
step   energy/eV  volume/Å³  force/(eV/Å)  pressure/GPa  cycles
   1  -505.30936    605.335        0.3255         1.209       9
   2  -505.31803     617.52         0.318         0.821      11
   3  -505.37038    614.562        0.0217         0.079      12
   4  -505.37025    611.634        0.0087          0.14      12

VASP's OSZICAR for PtPb6Cl16, on the final 4×4×2 k-mesh:
       N       E                     dE             d eps       ncg     rms          rms(c)
DAV:   1    -0.505376075827E+03   -0.50538E+03   -0.40322E+00  6990   0.119E+01    0.502E+00
DAV:   2    -0.505383321198E+03   -0.72454E-02   -0.36120E-01 10560   0.333E+00    0.208E+00
DAV:   3    -0.505387011789E+03   -0.36906E-02   -0.29686E-02  9165   0.878E-01    0.125E+00
DAV:   4    -0.505388031246E+03   -0.10195E-02   -0.49755E-03  8400   0.385E-01    0.372E-01
DAV:   5    -0.505388221935E+03   -0.19069E-03   -0.10480E-03 10050   0.155E-01    0.199E-01
DAV:   6    -0.505388225994E+03   -0.40585E-05   -0.17858E-04  8880   0.683E-02    0.114E-01
DAV:   7    -0.505388228840E+03   -0.28460E-05   -0.38042E-05  8040   0.244E-02
   1 F= -.50538823E+03 E0= -.50538823E+03  d E =-.110184E-41

PtPb2Cl8, as DFT relaxed it:
P21/c; a 10.316, b 9.934, c 12.298, α 90.0, β 112.0, γ 90.0
Pt 4e 0.203 0.173 0.222
Pb 4e 0.474 0.005 0.812
Pb 4e 0.829 0.297 0.211
Cl 4e 0.268 0.640 0.147
Cl 4e 0.611 0.162 0.041
Cl 4e 0.379 0.452 0.867
Cl 4e 0.025 0.285 0.076
Cl 4e 0.637 0.741 0.853
Cl 4e 0.236 0.142 0.845
Cl 4e 0.174 0.987 0.099
Cl 4e 0.042 0.087 0.295
Pt has 6 Cl at 2.32–2.36 Å; Pb has 7 Cl at 2.73–3.19 Å.

The relaxation of PtPb2Cl8 on the coarser k-mesh, printed by the script:
step   energy/eV  volume/Å³  force/(eV/Å)  pressure/GPa  cycles
   1  -880.42397   1153.869        0.2437         1.191       8
   2  -880.43505    1173.85        0.2415         0.859      17
   3   -880.5186   1168.874        0.0156         0.077      14

VASP's OSZICAR for PtPb2Cl8, on the final 3×3×2 k-mesh:
       N       E                     dE             d eps       ncg     rms          rms(c)
DAV:   1    -0.880525220765E+03   -0.88053E+03   -0.74714E+00  4785   0.114E+01    0.108E+01
DAV:   2    -0.880491321710E+03    0.33899E-01   -0.82417E-01  7230   0.409E+00    0.303E+00
DAV:   3    -0.880505448451E+03   -0.14127E-01   -0.13176E-01  6375   0.133E+00    0.184E+00
DAV:   4    -0.880507163413E+03   -0.17150E-02   -0.13810E-02  6660   0.386E-01    0.835E-01
DAV:   5    -0.880507909881E+03   -0.74647E-03   -0.32216E-03  6825   0.217E-01    0.355E-01
DAV:   6    -0.880507861596E+03    0.48285E-04   -0.88358E-04  6390   0.124E-01    0.214E-01
DAV:   7    -0.880507888776E+03   -0.27179E-04   -0.14811E-04  5655   0.278E-02    0.170E-01
DAV:   8    -0.880507897822E+03   -0.90466E-05   -0.81975E-06  2880   0.164E-02
   1 F= -.88050790E+03 E0= -.88050790E+03  d E =-.823670E-38

PtPb5Cl14, as DFT relaxed it:
P1; a 6.325, b 9.242, c 9.828, α 103.5, β 105.9, γ 91.0
Pt 0.746 0.570 0.263
Pb 0.503 0.732 0.908
Pb 0.940 0.959 0.737
Pb 0.347 0.893 0.370
Pb 0.011 0.391 0.616
Pb 0.141 0.254 0.145
Cl 0.364 0.879 0.675
Cl 0.135 0.155 0.403
Cl 0.344 0.982 0.108
Cl 0.786 0.050 0.980
Cl 0.040 0.669 0.836
Cl 0.838 0.812 0.252
Cl 0.690 0.106 0.540
Cl 0.457 0.469 0.693
Cl 0.383 0.589 0.134
Cl 0.108 0.551 0.392
Cl 0.815 0.475 0.041
Cl 0.172 0.241 0.847
Cl 0.655 0.330 0.277
Cl 0.672 0.666 0.485
Pt has 6 Cl at 2.32–2.33 Å; Pb has 6 or 7 Cl at 2.75–3.28 Å.

The relaxation of PtPb5Cl14 on the coarser k-mesh, printed by the script:
step   energy/eV  volume/Å³  force/(eV/Å)  pressure/GPa  cycles
   1  -433.88478    527.848        0.2546         1.173      11
   2  -433.89053     538.47        0.2544         0.606      13
   3  -433.93432    534.891        0.0325         0.068      11
   4   -433.9352    535.199        0.0106         0.051      11

VASP's OSZICAR for PtPb5Cl14, on the final 4×3×3 k-mesh:
       N       E                     dE             d eps       ncg     rms          rms(c)
DAV:   1    -0.433976615435E+03   -0.43398E+03   -0.32880E+00  5296   0.122E+01    0.513E+00
DAV:   2    -0.433924978788E+03    0.51637E-01   -0.32757E-01  7152   0.431E+00    0.187E+00
DAV:   3    -0.433934576488E+03   -0.95977E-02   -0.91075E-02  6656   0.133E+00    0.119E+00
DAV:   4    -0.433936085367E+03   -0.15089E-02   -0.12423E-02  7016   0.657E-01    0.513E-01
DAV:   5    -0.433935536567E+03    0.54880E-03   -0.38794E-03  6360   0.465E-01    0.280E-01
DAV:   6    -0.433935624760E+03   -0.88194E-04   -0.11769E-03  6720   0.134E-01    0.243E-01
DAV:   7    -0.433935572995E+03    0.51765E-04   -0.27948E-04  6392   0.920E-02    0.848E-02
DAV:   8    -0.433935583854E+03   -0.10859E-04   -0.10166E-04  4928   0.398E-02    0.112E-01
DAV:   9    -0.433935583557E+03    0.29659E-06   -0.43233E-06  3152   0.137E-02
   1 F= -.43393558E+03 E0= -.43393558E+03  d E =-.616221-143

The lowest states of the two searches for Pt2Pb5Cl18, in the potential:
group  atoms  Å³/atom  meV/atom
P1        50    26.91       0.0
P1        50    26.09       0.5
P1        50    26.61       1.2
P1        50    26.38       2.2
P1        50    26.53       3.8
P1        50    26.04       4.0
P1        50    26.36       4.6
P1        50    26.97       4.7
P1        50    26.33       6.2
P1        50    26.75       8.3
P1        50    26.67       8.8
P1        50    27.67       9.0

The lowest of them:
P1; a 10.489, b 11.358, c 11.500, α 92.4, β 96.2, γ 98.3
Pt 0.557 0.047 0.954
Pt 0.526 0.405 0.566
Pt 0.048 0.623 0.882
Pt 0.956 0.022 0.560
Pb 0.838 0.191 0.814
Pb 0.860 0.298 0.400
Pb 0.125 0.725 0.572
Pb 0.316 0.312 0.900
Pb 0.555 0.822 0.453
Pb 0.710 0.688 0.944
Pb 0.252 0.197 0.338
Pb 0.560 0.494 0.238
Pb 0.984 0.568 0.202
Pb 0.295 0.880 0.156
Cl 0.934 0.537 0.437
Cl 0.511 0.535 0.002
Cl 0.761 0.695 0.183
Cl 0.069 0.340 0.271
Cl 0.353 0.318 0.144
Cl 0.394 0.763 0.603
Cl 0.496 0.509 0.732
Cl 0.338 0.057 0.902
Cl 0.166 0.979 0.587
Cl 0.192 0.570 0.031
Cl 0.979 0.061 0.368
Cl 0.513 0.842 0.971
Cl 0.000 0.771 0.010
Cl 0.637 0.578 0.498
Cl 0.875 0.491 0.940
Cl 0.526 0.070 0.149
Cl 0.333 0.446 0.470
Cl 0.032 0.220 0.618
Cl 0.761 0.367 0.188
Cl 0.396 0.982 0.376
Cl 0.424 0.691 0.268
Cl 0.072 0.244 0.948
Cl 0.128 0.769 0.320
Cl 0.145 0.050 0.151
Cl 0.556 0.289 0.400
Cl 0.777 0.044 0.006
Cl 0.748 0.069 0.532
Cl 0.903 0.676 0.734
Cl 0.933 0.981 0.753
Cl 0.598 0.250 0.935
Cl 0.105 0.485 0.751
Cl 0.414 0.236 0.632
Cl 0.210 0.760 0.827
Cl 0.591 0.019 0.760
Cl 0.727 0.368 0.649
Cl 0.878 0.827 0.497
Pt has 6 Cl at 2.28–2.35 Å; Pb has 4 to 8 Cl at 2.59–3.26 Å.

The lowest states of the two searches for PtPb4Cl12, in the potential:
group  atoms  Å³/atom  meV/atom
R-3       17    26.21       0.0
R-3       17    26.21       0.0
P-1       17    26.10       2.1
P-1       17    26.09       2.1
P-1       17    26.84       5.2
P-1       17    26.83       5.2
P-1       17    26.12       5.6
P-1       17    26.12       5.6
P1        34    26.20       6.1
P1        17    26.26       6.5
P1        17    25.95       6.9
P1        34    25.95       7.1

The lowest of them:
R-3; a 7.135, b 7.135, c 30.315, α 90.0, β 90.0, γ 120.0
Pt 3a 0.000 0.000 0.000
Pb 6c 0.000 0.000 0.139
Pb 6c 0.667 0.333 0.063
Cl 18f 0.428 0.395 0.126
Cl 18f 0.222 0.925 0.043
Pt has 6 Cl at 2.32 Å; Pb has 6 Cl at 2.73–3.11 Å.

The lowest states of the two searches for PtPb2Cl8, in the potential:
group  atoms  Å³/atom  meV/atom
P21/c     44    26.22       0.0
P21/c     44    26.34       1.5
P21/c     44    26.35       1.5
P-1       22    25.99       1.6
P1        22    25.29       3.2
P-1       22    26.68       3.3
P-1       22    26.68       3.3
P-1       22    25.39       3.3
P-1       22    25.39       3.3
P-1       22    26.33       4.5
P21       44    26.84       4.7
Cc        22    25.97       5.0

The lowest of them:
P21/c; a 10.254, b 9.881, c 12.267, α 90.0, β 111.8, γ 90.0
Pt 4e 0.203 0.673 0.722
Pb 4e 0.471 0.503 0.312
Pb 4e 0.828 0.797 0.711
Cl 4e 0.270 0.143 0.649
Cl 4e 0.613 0.661 0.542
Cl 4e 0.379 0.952 0.366
Cl 4e 0.026 0.786 0.577
Cl 4e 0.637 0.242 0.353
Cl 4e 0.238 0.642 0.345
Cl 4e 0.172 0.487 0.599
Cl 4e 0.042 0.589 0.796
Pt has 6 Cl at 2.30–2.35 Å; Pb has 7 Cl at 2.69–3.19 Å.

The lowest states of the two searches for PtPb5Cl14, in the potential:
group  atoms  Å³/atom  meV/atom
P1        20    26.39       0.0
P1        20    26.39       0.0
P1        20    26.73       2.2
P1        40    26.36       2.2
P1        20    27.37       2.3
P-1       40    25.91       2.5
P-1       40    25.91       2.5
P1        20    26.37       3.6
P1        20    26.14       3.8
P1        20    26.14       3.8
P1        20    26.16       4.1
P1        20    27.29       5.0

The lowest of them:
P1; a 6.315, b 9.184, c 9.760, α 103.3, β 105.9, γ 91.0
Pt 0.748 0.571 0.264
Pb 0.494 0.731 0.905
Pb 0.937 0.961 0.736
Pb 0.347 0.895 0.371
Pb 0.016 0.392 0.615
Pb 0.140 0.251 0.144
Cl 0.364 0.880 0.677
Cl 0.138 0.155 0.404
Cl 0.343 0.983 0.108
Cl 0.788 0.053 0.981
Cl 0.042 0.666 0.835
Cl 0.836 0.813 0.252
Cl 0.690 0.104 0.537
Cl 0.456 0.468 0.694
Cl 0.385 0.587 0.135
Cl 0.109 0.553 0.392
Cl 0.818 0.477 0.042
Cl 0.167 0.239 0.845
Cl 0.659 0.330 0.278
Cl 0.672 0.665 0.485
Pt has 6 Cl at 2.31–2.32 Å; Pb has 6 or 7 Cl at 2.70–3.29 Å.

The lowest states of the two searches for PtPbCl6, in the potential:
group  atoms  Å³/atom  meV/atom
I41/a     64    25.02       0.0
P-1       16    25.12       1.6
P-1       16    25.11       1.6
P-1       64    25.09       3.0
P-1       32    24.75       4.3
P-1       32    24.91       5.4
P-1       16    25.62       7.9
P-1       16    25.65       7.9
P-1       16    25.63       8.0
P-1       16    25.70       8.0
P42/m     16    25.71       8.0
P-1       16    24.81      10.5

The lowest of them:
I41/a (origin choice 1); a 12.613, b 12.613, c 20.127, α 90.0, β 90.0, γ 90.0
Pt 8d 0.000 0.250 0.625
Pt 8c 0.500 0.750 0.625
Pb 16f 0.257 0.232 0.493
Cl 16f 0.656 0.157 0.383
Cl 16f 0.352 0.141 0.624
Cl 16f 0.352 0.575 0.292
Cl 16f 0.984 0.306 0.734
Cl 16f 0.604 0.906 0.413
Cl 16f 0.577 0.140 0.704
Pt has 6 Cl at 2.31–2.32 Å; Pb has 9 Cl at 2.87–3.23 Å.

The lowest states of the two searches for PtPb6Cl16, in the potential:
group  atoms  Å³/atom  meV/atom
P-1       23    26.32       0.0
P-1       46    25.86       1.5
P1        46    26.08       1.5
P1        46    25.99       1.6
P1        23    26.11       2.3
P-1       23    26.17       3.7
P-1       23    26.18       3.7
P1        23    25.80       5.4
P1        46    25.86       6.5
P1        46    26.26       7.5
P1        23    25.71       8.6
P-1       23    26.41      17.0

The lowest of them:
P-1; a 6.726, b 7.137, c 13.478, α 74.6, β 76.3, γ 89.0
Pt 1e 0.500 0.500 0.000
Pb 2i 0.075 0.731 0.790
Pb 2i 0.274 0.805 0.218
Pb 2i 0.270 0.264 0.505
Cl 2i 0.868 0.967 0.646
Cl 2i 0.474 0.632 0.384
Cl 2i 0.803 0.341 0.971
Cl 2i 0.989 0.483 0.643
Cl 2i 0.628 0.133 0.388
Cl 2i 0.686 0.786 0.975
Cl 2i 0.116 0.078 0.823
Cl 2i 0.510 0.579 0.821
Pt has 6 Cl at 2.31–2.32 Å; Pb has 5 to 7 Cl at 2.66–3.24 Å.
